# A molecule's splitting by DFT for F1-1: BaMgZnCd2O5

Its self-consistent runs, the preliminary ones and those for corrections included. Energies and band edges depend on the cutoff and k-points, and different programs and functionals share no zero. A gap that is reported also takes in k-points off these meshes
| Program | Functional | Cutoff (eV) | Cell | Å³/atom | k-points | Energy (eV) | Band edges on its mesh (eV) | Pressure (GPa) | Largest force (eV/Å) |
| --- | --- | --- | --- | --- | --- | --- | --- | --- | --- |
| Our DFT code | r2scan | 500 | Ba2Mg2Cd4Zn2O10 | 13.489 | 24 | −61204.45800 | 9.8294 10.9820 | 1.389 | 0.0822 |
| Our DFT code | r2scan | 500 | Ba2Mg2Cd4Zn2O10 | 13.649 | 24 | −61204.47231 | 9.6261 10.7657 | 0.000 | 0.0005 |
| Our DFT code | r2scan | 500 | Ba2Mg2Cd4Zn2O10 | 13.649 | 68 | −61204.47251 | 9.6374 10.7657 | 0.001 | 0.0004 |
| Our DFT code | r2scan | 500 | Cd4O10Ba2Mg2Zn2 | 24.754 | 9 | −61202.42802 | 3.2328 4.1494 | −0.448 | 0.0183 |
| Our DFT code | r2scan | 500 | H2 | 975.000 | 1 | −31.89127 | −10.8019 0.0807 | 0.000 | 0.0089 |
| Our DFT code | r2scan | 500 | Cd8O20Ba4Mg4Zn4H2 | 23.575 | 5 | −122436.61953 | 3.2704 4.2137 | −0.162 | 0.1015 |
| Our DFT code | r2scan | 500 | Cd8O20Ba4Mg4Zn4 | 24.754 | 4 | −122404.84414 | 3.2396 4.1502 | −0.444 | 0.0197 |
| Our DFT code | r2scan | 500 | Cd8O20Ba4Mg4Zn4H2 | 23.575 | 5 | −122436.61491 | 3.2727 4.2162 | −0.171 | 0.2772 |
| Our DFT code | r2scan | 500 | Cd8O20Ba4Mg4Zn4H2 | 23.575 | 5 | −122436.61797 | 3.2661 4.2096 | −0.176 | 0.0747 |
| Our DFT code | r2scan | 500 | Cd8O20Ba4Mg4Zn4H2 | 23.575 | 5 | −122436.61824 | 3.2633 4.2067 | −0.181 | 0.0660 |
| Our DFT code | r2scan | 500 | Cd8O20Ba4Mg4Zn4H2 | 23.575 | 5 | −122436.63905 | 3.2187 4.1625 | −0.194 | 0.4496 |
| Our DFT code | r2scan | 500 | Cd8O20Ba4Mg4Zn4H2 | 23.575 | 5 | −122436.76223 | 3.2944 4.2161 | −0.452 | 0.1079 |
| Our DFT code | r2scan | 500 | Cd8O20Ba4Mg4Zn4H2 | 23.575 | 5 | −122436.77173 | 3.3088 4.2309 | −0.481 | 0.0960 |
| Our DFT code | r2scan | 500 | Cd8O20Ba4Mg4Zn4H2 | 23.575 | 5 | −122436.78325 | 3.3184 4.2484 | −0.478 | 0.1007 |
| Our DFT code | r2scan | 500 | Cd8O20Ba4Mg4Zn4H2 | 23.575 | 5 | −122436.79489 | 3.3342 4.2687 | −0.469 | 0.1037 |
| Our DFT code | r2scan | 500 | Cd8O20Ba4Mg4Zn4H2 | 23.575 | 5 | −122436.80311 | 3.3523 4.2897 | −0.447 | 0.0963 |
| Our DFT code | r2scan | 500 | Cd8O20Ba4Mg4Zn4H2 | 23.575 | 5 | −122436.80220 | 3.3683 4.3079 | −0.406 | 0.0721 |
| Our DFT code | r2scan | 500 | Cd8O20Ba4Mg4Zn4H2 | 23.575 | 4 | −122436.80288 | 3.3669 4.3063 | −0.411 | 0.0825 |
| Our DFT code | r2scan | 500 | Cd8O20Ba4Mg4Zn4H2 | 23.575 | 4 | −122436.80324 | 3.3651 4.3048 | −0.408 | 0.0829 |
| Our DFT code | r2scan | 500 | Cd8O20Ba4Mg4Zn4H2 | 23.575 | 5 | −122436.80242 | 3.3668 4.3060 | −0.407 | 0.0768 |
| Our DFT code | r2scan | 500 | Cd8O20Ba4Mg4Zn4H2 | 23.575 | 4 | −122436.80357 | 3.3804 4.3174 | −0.424 | 0.1071 |
| Our DFT code | r2scan | 500 | Cd8O20Ba4Mg4Zn4H2 | 23.575 | 5 | −122436.73817 | 3.2873 4.1938 | −0.452 | 0.8318 |
| Our DFT code | r2scan | 500 | Cd8O20Ba4Mg4Zn4H2 | 23.575 | 4 | −122436.80868 | 3.3317 4.2703 | −0.421 | 0.0197 |
| Our DFT code | r2scan | 500 | Cd8O20Ba4Mg4Zn4H2 | 23.575 | 4 | −122436.80423 | 3.3744 4.3116 | −0.402 | 0.0223 |
| Our DFT code | r2scan | 500 | Cd8O20Ba4Mg4Zn4H2 | 23.575 | 4 | −122437.53381 | 3.0773 3.9822 | 0.025 | 0.2348 |
| Our DFT code | r2scan | 500 | Cd8O20Ba4Mg4Zn4H2 | 23.575 | 13 | −122436.63225 | 3.2586 4.2034 | −0.185 | 0.0663 |
| Our DFT code | r2scan | 500 | Cd8O20Ba4Mg4Zn4 | 24.754 | 9 | −122404.86051 | 3.2372 4.1492 | −0.447 | 0.0195 |
| Our DFT code | r2scan | 500 | Cd8O20Ba4Mg4Zn4H2 | 23.575 | 9 | −122436.82448 | 3.3286 4.2686 | −0.425 | 0.0194 |
| Our DFT code | r2scan | 500 | Cd8O20Ba4Mg4Zn4H2 | 23.575 | 9 | −122437.54792 | 3.0777 3.9787 | 0.020 | 0.2342 |
